# Adsorption by DFT for F1-1: KRbV3AgO9

Its self-consistent runs, the preliminary ones and those for corrections included. Energies and band edges depend on the cutoff and k-points, and different programs and functionals share no zero. A gap that is reported also takes in k-points off these meshes
| Program | Functional | Cutoff (eV) | Cell | Å³/atom | k-points | Energy (eV) | Band edges on its mesh (eV) | Pressure (GPa) | Largest force (eV/Å) |
| --- | --- | --- | --- | --- | --- | --- | --- | --- | --- |
| Our DFT code | r2scan+rvv10 | 500 | Rb4K4Ag4V12O36 | 15.633 | 6 | −105180.61372 | 5.2575 7.4076 | −0.054 | 0.0848 |
| Our DFT code | r2scan+rvv10 | 500 | Rb4K4Ag4V12O36 | 15.626 | 6 | −105180.61521 | 5.2517 7.4112 | −0.005 | 0.0039 |
| Our DFT code | r2scan+rvv10 | 500 | Rb4K4Ag4V12O36 | 15.626 | 17 | −105180.61514 | 5.2568 7.4112 | −0.005 | 0.0039 |
| Our DFT code | r2scan+rvv10 | 500 | O36K4Ag4V12Rb4 | 48.494 | 4 | −105174.19090 | −2.5739 −0.1294 | −0.343 | 0.4997 |
| Our DFT code | r2scan+rvv10 | 500 | O36K4Ag4V12Rb4 | 48.494 | 4 | −105174.27536 | −2.5501 −0.1690 | −0.374 | 0.5870 |
| Our DFT code | r2scan+rvv10 (spin) | 500 | O37K4Ag4V12Rb4H1 | 46.930 | 4 | −105756.26333 | −2.5043 −2.4801 | −0.252 | 0.7666 |
| Our DFT code | r2scan+rvv10 (spin) | 500 | O37K4Ag4V12Rb4H1 | 46.930 | 4 | −105756.00837 | −2.6868 −2.6741 | −0.511 | 0.6612 |
| Our DFT code | r2scan+rvv10 (spin) | 500 | O37K4Ag4V12Rb4H1 | 46.930 | 4 | −105755.99197 |  | −0.523 | 0.7706 |
| Our DFT code | r2scan+rvv10 (spin) | 500 | O37K4Ag4V12Rb4H1 | 46.930 | 4 | −105755.96428 |  | −0.520 | 0.5953 |
| Our DFT code | r2scan+rvv10 (spin) | 500 | O37K4Ag4V12Rb4H1 | 46.930 | 4 | −105756.72428 | −2.3833 −1.9411 | −0.299 | 0.7357 |
| Our DFT code | r2scan+rvv10 (spin) | 500 | O37K4Ag4V12Rb4H1 | 46.930 | 4 | −105756.82537 | −2.5669 −1.5679 | −0.365 | 0.6598 |
| Our DFT code | r2scan+rvv10 (spin) | 500 | O37K4Ag4V12Rb4H1 | 46.930 | 4 | −105756.51736 | −2.4164 −2.1773 | −0.262 | 0.5040 |
| Our DFT code | r2scan+rvv10 (spin) | 500 | O37K4Ag4V12Rb4H1 | 46.930 | 4 | −105756.20506 | −2.5073 −2.4047 | −0.459 | 0.6819 |
| Our DFT code | r2scan+rvv10 (spin) | 500 | O37K4Ag4V12Rb4H1 | 46.930 | 4 | −105756.26426 | −2.5773 −1.4294 | −0.410 | 0.5946 |
| Our DFT code | r2scan+rvv10 (spin) | 500 | O37K4Ag4V12Rb4H1 | 46.930 | 5 | −105756.82508 | −2.5685 −1.5673 | −0.365 | 0.6598 |
| Our DFT code | r2scan+rvv10 | 500 | O36K4Ag4V12Rb4 | 48.494 | 5 | −105174.27508 | −2.5524 −0.1690 | −0.374 | 0.5870 |
| Our DFT code | r2scan+rvv10 | 500 | O37K4Ag4V12Rb4C1 | 46.930 | 4 | −105992.68971 | −2.3049 −0.0814 | −0.228 | 0.5401 |
| Our DFT code | r2scan+rvv10 | 500 | O37K4Ag4V12Rb4C1 | 46.930 | 4 | −105992.69353 | −2.3098 −0.0782 | −0.227 | 0.5576 |
| Our DFT code | r2scan+rvv10 | 500 | O37K4Ag4V12Rb4C1 | 46.930 | 4 | −105992.70403 | −2.3207 −0.0848 | −0.240 | 0.5554 |
| Our DFT code | r2scan+rvv10 | 500 | O37K4Ag4V12Rb4C1 | 46.930 | 4 | −105992.70417 | −2.3265 −0.0857 | −0.239 | 0.5546 |
| Our DFT code | r2scan+rvv10 | 500 | O37K4Ag4V12Rb4C1 | 46.930 | 5 | −105992.70388 | −2.3265 −0.0857 | −0.239 | 0.5546 |
| Our DFT code | r2scan+rvv10 | 500 | O36K4Ag4V12Rb4 | 48.494 | 4 | −105174.27496 | −2.5513 −0.1710 | −0.375 | 0.5787 |
| Our DFT code | r2scan+rvv10 | 500 | O1H2 | 650.000 | 1 | −599.93122 | −7.5152 −0.2824 | −0.000 | 0.0027 |
| Our DFT code | r2scan+rvv10 | 500 | H2 | 975.000 | 1 | −31.80139 | −10.7587 0.1264 | 0.000 | 0.0089 |
| Our DFT code | r2scan+rvv10 | 500 | O1C1 | 975.000 | 1 | −817.71846 | −9.3263 −1.5222 | 0.000 | 0.0030 |

Further known sources of error: the slab's atoms that were held still.
